# A search for the full decomposition for F1-3: KTlV6Ag2Au2O18

Its self-consistent runs, the preliminary ones and those for corrections included. Energies and band edges depend on the cutoff and k-points, and different programs and functionals share no zero
| Program | Functional | Cutoff (eV) | Cell | Å³/atom | k-points | Energy (eV) | Pressure (GPa) | Largest force (eV/Å) |
| --- | --- | --- | --- | --- | --- | --- | --- | --- |
| VASP | r2scan+rvv10 (spin) | 500 | V4Ag4O12 | 12.446 | 9 | −245.12020 |  | 0.6026 |
| VASP | r2scan+rvv10 | 600 | V4Ag4O12 | 12.219 | 6 | −245.32517 | 0.113 | 0.0367 |
| VASP | r2scan+rvv10 | 600 | V4Ag4O12 | 12.219 | 33 | −245.32149 | 0.076 | 0.0368 |
| VASP | r2scan+rvv10 (spin) | 500 | Tl1Au3O6 | 14.588 | 14 | −239.27784 |  | 0.0894 |
| VASP | r2scan+rvv10 | 600 | Tl1Au3O6 | 14.120 | 10 | −239.34087 | −0.021 | 0.0240 |
| VASP | r2scan+rvv10 | 600 | Tl1Au3O6 | 14.120 | 12 | −239.34128 | 0.013 | 0.0030 |
| VASP | r2scan+rvv10 | 600 | Tl1Au3O6 | 14.120 | 46 | −239.34119 | −0.006 | 0.0047 |
| VASP | r2scan+rvv10 (spin) | 500 | K2V6O16 | 13.277 | 9 | −264.77650 |  | 0.9135 |
| VASP | r2scan+rvv10 | 600 | K2V6O16 | 12.805 | 6 | −264.98986 | −0.009 | 0.0389 |
| VASP | r2scan+rvv10 | 600 | K2V6O16 | 12.805 | 26 | −264.98995 | −0.016 | 0.0389 |
| VASP | r2scan+rvv10 (spin) | 500 | K3V5O14 | 14.844 | 8 | −240.78614 |  | 0.8259 |
| VASP | r2scan+rvv10 | 600 | K3V5O14 | 14.301 | 6 | −240.95703 | −0.049 | 0.0113 |
| VASP | r2scan+rvv10 | 600 | K3V5O14 | 14.301 | 16 | −240.95821 | −0.032 | 0.0108 |
| VASP | r2scan+rvv10 (spin) | 500 | V5Tl3O14 | 15.315 | 8 | −367.34995 |  | 0.7893 |
| VASP | r2scan+rvv10 | 600 | V5Tl3O14 | 14.721 | 4 | −367.53461 | 0.025 | 0.0204 |
| VASP | r2scan+rvv10 | 600 | V5Tl3O14 | 14.721 | 16 | −367.53410 | −0.063 | 0.0209 |
| VASP | r2scan+rvv10 (spin) | 500 | V4Ag2O11 | 11.955 | 12 | −200.69829 |  | 0.8824 |
| VASP | r2scan+rvv10 | 600 | V4Ag2O11 | 11.699 | 12 | −200.87329 | −0.044 | 0.0065 |
| VASP | r2scan+rvv10 | 600 | V4Ag2O11 | 11.699 | 51 | −200.87361 | −0.086 | 0.0062 |
| VASP | r2scan+rvv10 (spin) | 500 | V4Ag2O11 | 11.699 | 17 | −200.75972 |  | 0.0136 |
| VASP | r2scan+rvv10 | 500 | V4Ag2O11 | 11.699 | 17 | −200.75972 |  | 0.0140 |
| VASP | r2scan+rvv10 | 600 | V4Ag2O11 | 11.699 | 39 | −200.87349 | −0.094 | 0.0065 |
| VASP | r2scan+rvv10 (spin) | 500 | V6Tl2O16 | 13.567 | 9 | −349.12709 |  | 0.8742 |
| VASP | r2scan+rvv10 | 600 | V6Tl2O16 | 13.100 | 6 | −349.34613 | −0.027 | 0.0093 |
| VASP | r2scan+rvv10 | 600 | V6Tl2O16 | 13.100 | 24 | −349.34712 | −0.021 | 0.0061 |
| VASP | r2scan+rvv10 (spin) | 500 | K2V4Ag2O12 | 14.978 | 9 | −230.82541 |  | 0.5383 |
| VASP | r2scan+rvv10 | 600 | K2V4Ag2O12 | 14.632 | 6 | −231.00873 | −0.020 | 0.0305 |
| VASP | r2scan+rvv10 | 600 | K2V4Ag2O12 | 14.632 | 24 | −231.00840 | −0.026 | 0.0310 |
| VASP | r2scan+rvv10 (spin) | 500 | V4Tl2Ag2O12 | 15.584 | 8 | −315.20590 |  | 0.5841 |
| VASP | r2scan+rvv10 | 600 | V4Tl2Ag2O12 | 15.093 | 6 | −315.42587 | 0.046 | 0.0218 |
| VASP | r2scan+rvv10 | 600 | V4Tl2Ag2O12 | 15.093 | 24 | −315.42715 | 0.036 | 0.0207 |
| VASP | r2scan+rvv10 (spin) | 500 | Au1V7 | 13.775 | 8 | −160.50691 |  | 0.1656 |
| VASP | r2scan+rvv10 (spin) | 600 | Au1V7 | 13.657 | 11 | −160.61258 | 0.276 | 0.0087 |
| VASP | r2scan+rvv10 (spin) | 600 | Au1V7 | 13.657 | 11 | −160.61256 | 0.275 | 0.0098 |
| VASP | r2scan+rvv10 (spin) | 500 | Au1V7 | 13.657 | 22 | −160.50952 |  | 0.0859 |
| VASP | r2scan+rvv10 | 500 | Au1V7 | 13.657 | 22 | −160.50951 |  | 0.0857 |
| VASP | r2scan+rvv10 (spin) | 500 | Au1V7 | 13.657 | 22 | −160.50953 |  | 0.0857 |
| VASP | r2scan+rvv10 (spin) | 500 | Au1V7 | 13.657 | 54 | −160.50951 |  | 0.0854 |
| VASP | r2scan+rvv10 (spin) | 500 | Au1V7 | 13.657 | 46 | −160.50948 |  | 0.0860 |
| VASP | r2scan+rvv10 | 600 | Au1V7 | 13.657 | 35 | −160.62513 | 0.125 | 0.0594 |
| VASP | r2scan+rvv10 (spin) | 500 | V6Au2 | 14.289 | 8 | −194.28178 |  | 0.0000 |
| VASP | r2scan+rvv10 (spin) | 600 | V6Au2 | 14.123 | 10 | −194.41495 | 0.217 | 0.0000 |
| VASP | r2scan+rvv10 | 500 | V6Au2 | 14.123 | 19 | −194.16401 |  | 0.0000 |
| VASP | r2scan+rvv10 (spin) | 500 | V6Au2 | 14.123 | 19 | −194.31541 |  | 0.0000 |
| VASP | r2scan+rvv10 (spin) | 500 | V6Au2 | 14.123 | 35 | −194.50560 |  | 0.0505 |
| VASP | r2scan+rvv10 (spin) | 500 | V6Au2 | 14.123 | 39 | −194.24953 |  | 0.1006 |
| VASP | r2scan+rvv10 (spin) | 500 | V12Au4 | 14.123 | 24 | −388.45839 |  | 0.0831 |
| VASP | r2scan+rvv10 (spin) | 600 | V6Au2 | 14.413 | 19 | −194.61796 | −0.021 | 0.0020 |
| VASP | r2scan+rvv10 (spin) | 600 | V6Au2 | 14.413 | 58 | −194.62678 | 0.014 | 0.0065 |
| VASP | r2scan+rvv10 (spin) | 500 | Au4K4Tl4 | 29.214 | 8 | −443.80658 |  | 0.0481 |
| VASP | r2scan+rvv10 | 600 | Au4K4Tl4 | 28.362 | 10 | −443.76032 | 0.004 | 0.0026 |
| VASP | r2scan+rvv10 (spin) | 500 | Au4K4Tl4 | 28.362 | 20 | −443.72739 |  | 0.1009 |
| VASP | r2scan+rvv10 | 500 | Au4K4Tl4 | 28.362 | 20 | −443.72739 |  | 0.1055 |
| VASP | r2scan+rvv10 | 600 | Au4K4Tl4 | 28.362 | 36 | −443.72849 | −0.132 | 0.0891 |
| VASP | r2scan+rvv10 (spin) | 500 | Au1V8 | 13.632 | 11 | −176.37109 |  | 0.0915 |
| VASP | r2scan+rvv10 | 600 | Au1V8 | 13.548 | 15 | −176.46699 | −0.001 | 0.0014 |
| VASP | r2scan+rvv10 (spin) | 500 | Au1V8 | 13.548 | 29 | −176.33492 |  | 0.0633 |
| VASP | r2scan+rvv10 | 500 | Au1V8 | 13.548 | 29 | −176.33492 |  | 0.0644 |
| VASP | r2scan+rvv10 (spin) | 500 | Au1V8 | 13.548 | 29 | −176.33490 |  | 0.0642 |
| VASP | r2scan+rvv10 (spin) | 500 | Au1V8 | 13.548 | 31 | −176.33487 |  | 0.0635 |
| VASP | r2scan+rvv10 (spin) | 500 | Au1V8 | 13.548 | 55 | −176.33473 |  | 0.0650 |
| VASP | r2scan+rvv10 | 600 | Au1V8 | 13.548 | 48 | −176.45784 | −0.023 | 0.0628 |
| VASP | r2scan+rvv10 (spin) | 500 | Tl4Au2K2 | 29.414 | 10 | −327.17885 |  | 0.1568 |
| VASP | r2scan+rvv10 | 600 | Tl4Au2K2 | 28.164 | 12 | −327.23443 | 0.030 | 0.0123 |
| VASP | r2scan+rvv10 | 600 | Tl4Au2K2 | 28.164 | 52 | −327.20097 | −0.044 | 0.0119 |
| VASP | r2scan+rvv10 (spin) | 500 | Au4K4Tl2 | 30.582 | 8 | −338.10773 |  | 0.1446 |
| VASP | r2scan+rvv10 | 600 | Au4K4Tl2 | 29.295 | 12 | −338.26767 | 0.036 | 0.0055 |
| VASP | r2scan+rvv10 (spin) | 500 | Au4K4Tl2 | 29.295 | 30 | −338.23474 |  | 0.0568 |
| VASP | r2scan+rvv10 | 500 | Au4K4Tl2 | 29.295 | 30 | −338.23474 |  | 0.0550 |
| VASP | r2scan+rvv10 | 600 | Au4K4Tl2 | 29.295 | 57 | −338.26067 | −0.018 | 0.0525 |
| VASP | r2scan+rvv10 (spin) | 500 | K16Tl22 | 38.956 | 2 | −1294.44785 |  | 0.2042 |
| VASP | r2scan+rvv10 | 600 | K16Tl22 | 38.100 | 2 | −1294.61916 | 0.013 | 0.0077 |
| VASP | r2scan+rvv10 | 600 | K16Tl22 | 38.100 | 5 | −1294.61203 | −0.010 | 0.0345 |
| VASP | r2scan+rvv10 | 600 | K16Tl22 | 38.100 | 8 | −1294.60633 | −0.011 | 0.0351 |
| VASP | r2scan+rvv10 (spin) | 500 | K6Tl4Au6 | 30.500 | 6 | −559.81400 |  | 0.1592 |
| VASP | r2scan+rvv10 | 600 | K6Tl4Au6 | 29.231 | 9 | −560.07866 | 0.001 | 0.0041 |
| VASP | r2scan+rvv10 (spin) | 500 | K6Tl4Au6 | 29.231 | 20 | −559.91481 |  | 0.0835 |
| VASP | r2scan+rvv10 | 500 | K6Tl4Au6 | 29.231 | 20 | −559.91481 |  | 0.0864 |
| VASP | r2scan+rvv10 | 600 | K6Tl4Au6 | 29.231 | 32 | −559.98125 | 0.087 | 0.0655 |
| VASP | r2scan+rvv10 (spin) | 500 | K2Au3 | 27.222 | 11 | −166.11619 |  | 0.0551 |
| VASP | r2scan+rvv10 | 600 | K2Au3 | 26.327 | 17 | −166.22014 | 0.099 | 0.0200 |
| VASP | r2scan+rvv10 (spin) | 500 | K2Au3 | 26.327 | 40 | −166.19609 |  | 0.0214 |
| VASP | r2scan+rvv10 | 500 | K2Au3 | 26.327 | 40 | −166.19609 |  | 0.0151 |
| VASP | r2scan+rvv10 | 600 | K2Au3 | 26.327 | 66 | −166.21674 | 0.162 | 0.0335 |
